# Isotope shifts of the vibrations: Sm4Au3Br11, polymorph S14

The nominal charges in Sm4Au3Br11 are Sm +2, Au +1 and Br -1.

Settings, polymorph S14 of Sm4Au3Br11
Our DFT code, 500 eV, 0 K, no spin–orbit coupling; structure and forces: r²SCAN+rVV10
Sm: trivalent PAW data set, 4f in the core; left out: 4f moments and transitions
collinear spins, 0.0 μB in the cell: no atomic moment as large as 0.3 μB; the magnetic calculations give no lowest order for this structure
not calculated: anharmonicity, mixtures of isotopes

Largest harmonic isotope shift of an unmixed mode for each substitution, polymorph S14 of Sm4Au3Br11
isotope  cm⁻¹   symmetry  element's share  shift (cm⁻¹)
⁸¹Br     208.7  Au        75%              -0.98
